# Searches of neighbouring compositions: Cs3ReS3F

DFT here is VASP in r²SCAN+rVV10. “The potential” is a learned interatomic potential.

Cs5ReS4F, as DFT relaxed it:
P-1; a 11.741, b 12.621, c 13.257, α 117.9, β 115.4, γ 91.1
Cs 2i 0.625 0.482 0.701
Cs 2i 0.606 0.153 0.767
Cs 2i 0.003 0.764 0.960
Cs 2i 0.775 0.520 0.075
Cs 2i 0.801 0.637 0.469
Cs 2i 0.884 0.878 0.225
Cs 2i 0.749 0.939 0.507
Cs 2i 0.152 0.745 0.737
Cs 2i 0.499 0.310 0.042
Cs 2i 0.718 0.911 0.887
Re 2i 0.862 0.286 0.585
Re 2i 0.354 0.797 0.588
S 2i 0.967 0.158 0.508
S 2i 0.860 0.291 0.753
S 2i 0.431 0.364 0.792
S 2i 0.930 0.472 0.626
S 2i 0.399 0.649 0.629
S 2i 0.361 0.966 0.753
S 2i 0.937 0.919 0.787
S 2i 0.473 0.842 0.516
F 2i 0.250 0.727 0.960
F 2i 0.750 0.710 0.950
Cs has 5 to 8 S/F at 2.79–4.02 Å; Re has 3 S at 2.19–2.21 Å; Re–Re contacts of 2.34 Å.

The relaxation of Cs5ReS4F on the coarser k-mesh, printed by the script:
step   energy/eV  volume/Å³  force/(eV/Å)  pressure/GPa  cycles
   1  -940.10205   1491.333        0.2786         0.264      12
   2  -940.11041   1521.351        0.2486        -0.098      13
   3  -940.14193   1507.742        0.0326         0.038      13

VASP's OSZICAR for Cs5ReS4F, on the final 3×2×3 k-mesh:
       N       E                     dE             d eps       ncg     rms          rms(c)
DAV:   1    -0.940328970175E+03   -0.94033E+03   -0.11568E+01  5120   0.974E+00    0.356E+01
DAV:   2    -0.940243929118E+03    0.85041E-01   -0.10016E+00  6872   0.440E+00    0.302E+01
DAV:   3    -0.941886675515E+03   -0.16427E+01   -0.25384E+00  5736   0.483E+00    0.143E+01
DAV:   4    -0.940251024540E+03    0.16357E+01   -0.24386E+00  5976   0.452E+00    0.831E+00
DAV:   5    -0.940133073657E+03    0.11795E+00   -0.71934E-01  5688   0.219E+00    0.438E+00
DAV:   6    -0.940142406656E+03   -0.93330E-02   -0.14536E-01  6048   0.903E-01    0.155E+00
DAV:   7    -0.940141957868E+03    0.44879E-03   -0.29267E-02  6896   0.482E-01    0.725E-01
DAV:   8    -0.940142134640E+03   -0.17677E-03   -0.30812E-03  6456   0.146E-01    0.466E-01
DAV:   9    -0.940142055647E+03    0.78993E-04   -0.50124E-04  6400   0.745E-02    0.192E-01
DAV:  10    -0.940142055113E+03    0.53404E-06   -0.95674E-05  5520   0.364E-02
   1 F= -.94014206E+03 E0= -.94014206E+03  d E =-.277327E-32

Cs4ReS3F2, as DFT relaxed it:
P-1; a 8.666, b 10.937, c 14.008, α 94.5, β 98.4, γ 110.6
Cs 2i 0.867 0.875 0.676
Cs 2i 0.610 0.170 0.930
Cs 2i 0.450 0.475 0.339
Cs 2i 0.854 0.318 0.705
Cs 2i 0.266 0.189 0.694
Cs 2i 0.267 0.686 0.758
Cs 2i 0.903 0.592 0.904
Cs 1g 0.000 0.500 0.500
Cs 1e 0.500 0.500 0.000
Re 2i 0.427 0.923 0.544
Re 2i 0.113 0.066 0.971
S 2i 0.188 0.934 0.877
S 2i 0.536 0.001 0.697
S 2i 0.468 0.738 0.501
S 2i 0.024 0.194 0.883
S 2i 0.310 0.178 0.098
S 2i 0.160 0.899 0.506
F 2i 0.195 0.424 0.658
F 2i 0.223 0.583 0.943
F 2i 0.586 0.374 0.810
F 2i 0.905 0.602 0.686
Cs has 5 to 8 S/F at 2.78–4.08 Å; Re has 3 S at 2.19–2.23 Å; Re–Re contacts of 2.29 Å.

The relaxation of Cs4ReS3F2 on the coarser k-mesh, printed by the script:
step   energy/eV  volume/Å³  force/(eV/Å)  pressure/GPa  cycles
   1  -822.71194   1206.754         0.164         0.167      13
   2  -822.70714   1231.047        0.1775        -0.257      13
   3  -822.72766   1217.194        0.0475         0.019      13
   4  -822.72846    1217.11        0.0205         0.031      18

VASP's OSZICAR for Cs4ReS3F2, on the final 3×3×2 k-mesh:
       N       E                     dE             d eps       ncg     rms          rms(c)
DAV:   1    -0.822961505905E+03   -0.82296E+03   -0.10538E+01  4992   0.108E+01    0.340E+01
DAV:   2    -0.822970500527E+03   -0.89946E-02   -0.16057E+00  6216   0.487E+00    0.290E+01
DAV:   3    -0.825201153084E+03   -0.22307E+01   -0.55043E+00  4992   0.583E+00    0.195E+01
DAV:   4    -0.822565838853E+03    0.26353E+01   -0.40382E+00  5264   0.508E+00    0.788E+00
DAV:   5    -0.822753831546E+03   -0.18799E+00   -0.95615E-01  5480   0.225E+00    0.566E+00
DAV:   6    -0.822743209215E+03    0.10622E-01   -0.13069E-01  6144   0.111E+00    0.174E+00
DAV:   7    -0.822746384159E+03   -0.31749E-02   -0.84784E-02  5680   0.957E-01    0.128E+00
DAV:   8    -0.822729610147E+03    0.16774E-01   -0.29190E-02  5320   0.480E-01    0.511E-01
DAV:   9    -0.822731706579E+03   -0.20964E-02   -0.54675E-03  5440   0.169E-01    0.504E-01
DAV:  10    -0.822731737149E+03   -0.30569E-04   -0.46173E-04  6048   0.623E-02    0.355E-01
DAV:  11    -0.822731739223E+03   -0.20744E-05   -0.21054E-04  5032   0.484E-02    0.212E-01
DAV:  12    -0.822731724936E+03    0.14287E-04   -0.55205E-05  4800   0.325E-02    0.118E-01
DAV:  13    -0.822731723272E+03    0.16640E-05   -0.14369E-05  3248   0.158E-02
   1 F= -.82273172E+03 E0= -.82273172E+03  d E =-.102041E-22

Cs5Re2S6F, as DFT relaxed it:
P1; a 8.305, b 8.647, c 13.690, α 79.1, β 81.4, γ 77.5
Cs 0.768 0.036 0.754
Cs 0.847 0.212 0.438
Cs 0.714 0.774 0.537
Cs 0.384 0.164 0.428
Cs 0.297 0.246 0.715
Cs 0.529 0.681 0.225
Cs 0.187 0.044 0.112
Cs 0.150 0.559 0.957
Cs 0.611 0.601 0.940
Cs 0.057 0.625 0.236
Re 0.184 0.728 0.649
Re 0.234 0.639 0.495
Re 0.677 0.201 0.165
Re 0.730 0.121 0.009
S 0.493 0.511 0.485
S 0.063 0.473 0.505
S 0.733 0.979 0.274
S 0.971 0.627 0.730
S 0.180 0.859 0.385
S 0.125 0.989 0.610
S 0.927 0.243 0.926
S 0.811 0.858 0.038
S 0.411 0.632 0.722
S 0.416 0.323 0.172
S 0.494 0.207 0.944
S 0.848 0.367 0.160
F 0.597 0.090 0.585
F 0.306 0.724 0.075
Cs has 5 to 8 S/F at 2.81–3.97 Å; Re has 3 S at 2.19–2.21 Å; Re–Re contacts of 2.32–2.33 Å.

The relaxation of Cs5Re2S6F on the coarser k-mesh, printed by the script:
step   energy/eV  volume/Å³  force/(eV/Å)  pressure/GPa  cycles
   1  -613.88329    921.605         0.243         0.215      14
   2  -613.89452    940.148        0.2338         -0.15      14
   3  -613.91149    936.483        0.0343         0.014      13

VASP's OSZICAR for Cs5Re2S6F, on the final 3×3×2 k-mesh:
       N       E                     dE             d eps       ncg     rms          rms(c)
DAV:   1    -0.614167102534E+03   -0.61417E+03   -0.80598E+00  3280   0.102E+01    0.334E+01
DAV:   2    -0.613958392969E+03    0.20871E+00   -0.71360E-01  4696   0.486E+00    0.300E+01
DAV:   3    -0.614394263241E+03   -0.43587E+00   -0.10604E+00  3816   0.447E+00    0.151E+01
DAV:   4    -0.614788992046E+03   -0.39473E+00   -0.24785E+00  3960   0.586E+00    0.726E+00
DAV:   5    -0.613875850344E+03    0.91314E+00   -0.11598E+00  3656   0.408E+00    0.428E+00
DAV:   6    -0.613915410343E+03   -0.39560E-01   -0.28723E-01  3656   0.152E+00    0.324E+00
DAV:   7    -0.613920253074E+03   -0.48427E-02   -0.44530E-02  4584   0.627E-01    0.143E+00
DAV:   8    -0.613920005204E+03    0.24787E-03   -0.33406E-03  4680   0.232E-01    0.361E-01
DAV:   9    -0.613919723811E+03    0.28139E-03   -0.73124E-04  3760   0.112E-01    0.740E-01
DAV:  10    -0.613919699677E+03    0.24133E-04   -0.52709E-04  3920   0.792E-02    0.282E-01
DAV:  11    -0.613919657462E+03    0.42216E-04   -0.18344E-04  3768   0.629E-02    0.293E-01
DAV:  12    -0.613919650530E+03    0.69319E-05   -0.35614E-05  3128   0.272E-02
   1 F= -.61391965E+03 E0= -.61391965E+03  d E =-.157127E-16

The lowest states of the two searches for Cs4Re2S5F2, in the potential:
group  atoms  Å³/atom  meV/atom
P-1       52    26.60       0.0
P-1       52    26.62       0.3
P1        26    27.01       6.7
P1        26    27.11      10.2
P1        26    26.32      10.6
P1        52    27.24      13.7
P1        26    28.40      61.7
P-1       52    28.23      63.1
P1        26    28.32      64.3
P-1       52    28.23      65.3
P-1       52    27.64      66.1
P1        26    28.57      67.1

The lowest of them:
P-1; a 8.656, b 12.493, c 14.652, α 111.6, β 94.7, γ 106.3
Cs 2i 0.972 0.334 0.361
Cs 2i 0.885 0.504 0.171
Cs 2i 0.523 0.207 0.112
Cs 2i 0.299 0.423 0.070
Cs 2i 0.987 0.829 0.368
Cs 2i 0.014 0.091 0.138
Cs 2i 0.650 0.814 0.170
Cs 2i 0.194 0.816 0.088
Re 2i 0.523 0.461 0.581
Re 2i 0.483 0.246 0.403
Re 2i 0.526 0.964 0.584
Re 2i 0.486 0.748 0.410
S 2i 0.407 0.398 0.716
S 2i 0.349 0.325 0.303
S 2i 0.746 0.438 0.672
S 2i 0.678 0.453 0.454
S 2i 0.301 0.283 0.505
S 2i 0.418 0.910 0.724
S 2i 0.347 0.819 0.306
S 2i 0.753 0.941 0.674
S 2i 0.678 0.953 0.454
S 2i 0.304 0.785 0.512
F 2i 0.874 0.263 0.135
F 2i 0.204 0.140 0.999
F 2i 0.910 0.714 0.141
F 2i 0.384 0.639 0.003
Cs has 5 to 8 S/F at 2.75–4.06 Å; Re has 6 S at 2.27–2.57 Å; Re–Re contacts of 2.65–2.86 Å.

The lowest states of the two searches for Cs5ReS4F, in the potential:
group  atoms  Å³/atom  meV/atom
P-1       44    33.89       0.0
Cc        44    33.75       1.4
P-1       22    34.11       3.7
P-1       22    34.46      13.4
P-1       44    33.59      14.8
P1        22    35.51      15.0
P1        44    33.96      15.3
P1        22    35.31      15.5
P1        44    34.45      16.4
P1        22    35.66      17.8
P1        22    35.19      18.7
P1        22    35.49      19.5

The lowest of them:
P-1; a 11.711, b 12.532, c 13.189, α 117.6, β 115.2, γ 91.3
Cs 2i 0.624 0.479 0.700
Cs 2i 0.605 0.154 0.767
Cs 2i 0.005 0.768 0.963
Cs 2i 0.775 0.521 0.077
Cs 2i 0.804 0.636 0.468
Cs 2i 0.884 0.878 0.225
Cs 2i 0.749 0.939 0.507
Cs 2i 0.153 0.748 0.738
Cs 2i 0.498 0.312 0.042
Cs 2i 0.715 0.905 0.879
Re 2i 0.864 0.285 0.586
Re 2i 0.354 0.798 0.588
S 2i 0.967 0.155 0.508
S 2i 0.861 0.290 0.754
S 2i 0.430 0.364 0.790
S 2i 0.933 0.471 0.624
S 2i 0.398 0.648 0.629
S 2i 0.359 0.968 0.753
S 2i 0.936 0.917 0.784
S 2i 0.471 0.845 0.515
F 2i 0.251 0.726 0.960
F 2i 0.750 0.709 0.948
Cs has 3 to 8 S/F at 2.78–3.97 Å; Re has 3 S at 2.19–2.21 Å; Re–Re contacts of 2.35 Å.

The lowest states of the two searches for Cs5Re2S6F, in the potential:
group  atoms  Å³/atom  meV/atom
P1        28    32.91       0.0
P21       28    34.37       0.1
P1        42    34.36       1.2
R3        14    34.34       2.2
R3        14    34.35       2.2
P31c      28    34.39       3.6
P31c      28    34.39       3.6
Pna21     56    34.47       4.3
Pna21     56    34.47       4.3
P1        14    32.12       6.7
P1        56    33.98       9.4
P1        14    32.91      15.1

The lowest of them:
P1; a 8.289, b 8.600, c 13.581, α 79.1, β 81.4, γ 77.4
Cs 0.770 0.034 0.756
Cs 0.850 0.208 0.437
Cs 0.708 0.768 0.541
Cs 0.385 0.164 0.429
Cs 0.298 0.249 0.714
Cs 0.530 0.682 0.225
Cs 0.188 0.047 0.110
Cs 0.148 0.559 0.957
Cs 0.610 0.599 0.941
Cs 0.055 0.629 0.235
Re 0.183 0.729 0.650
Re 0.234 0.640 0.493
Re 0.678 0.201 0.167
Re 0.730 0.120 0.009
S 0.493 0.508 0.484
S 0.061 0.476 0.501
S 0.733 0.977 0.276
S 0.970 0.627 0.730
S 0.185 0.863 0.382
S 0.126 0.992 0.611
S 0.927 0.244 0.925
S 0.810 0.856 0.038
S 0.411 0.628 0.724
S 0.416 0.324 0.173
S 0.492 0.210 0.944
S 0.849 0.368 0.161
F 0.600 0.088 0.585
F 0.305 0.725 0.075
Cs has 6 to 8 S/F at 2.80–3.93 Å; Re has 3 S at 2.19–2.21 Å; Re–Re contacts of 2.33–2.34 Å.

The lowest states of the two searches for Cs4ReS3F2, in the potential:
group  atoms  Å³/atom  meV/atom
P1        40    30.17       0.0
P1        20    30.87       4.3
P1        20    30.77       5.1
P1        20    31.52       5.5
P1        20    31.75       6.5
P1        40    30.23       6.6
P1        40    31.04       7.2
P1        40    31.06       7.2
P1        20    31.34       8.9
P1        20    30.99      10.1
P1        40    30.99      12.1
P1        40    31.57      12.7

The lowest of them:
P1; a 8.626, b 10.912, c 13.969, α 94.5, β 98.3, γ 110.5
Cs 0.325 0.355 0.150
Cs 0.070 0.649 0.404
Cs 0.909 0.954 0.813
Cs 0.008 0.005 0.134
Cs 0.310 0.797 0.178
Cs 0.608 0.163 0.770
Cs 0.725 0.669 0.167
Cs 0.726 0.166 0.233
Cs 0.849 0.310 0.544
Cs 0.593 0.605 0.797
Cs 0.361 0.072 0.379
Cs 0.556 0.887 0.569
Cs 0.459 0.980 0.974
Cs 0.958 0.978 0.473
Cs 0.192 0.794 0.715
Cs 0.193 0.290 0.780
Re 0.885 0.402 0.017
Re 0.572 0.546 0.444
Re 0.346 0.414 0.503
Re 0.033 0.558 0.930
S 0.648 0.414 0.350
S 0.994 0.480 0.171
S 0.930 0.218 0.974
S 0.481 0.674 0.356
S 0.769 0.659 0.573
S 0.618 0.380 0.978
S 0.924 0.479 0.776
S 0.150 0.300 0.375
S 0.438 0.286 0.591
S 0.988 0.742 0.973
S 0.300 0.580 0.969
S 0.270 0.545 0.598
F 0.654 0.905 0.132
F 0.682 0.064 0.417
F 0.045 0.853 0.284
F 0.363 0.081 0.161
F 0.235 0.895 0.530
F 0.264 0.055 0.816
F 0.554 0.878 0.787
F 0.872 0.106 0.663
Cs has 5 to 8 S/F at 2.78–4.03 Å; Re has 3 S at 2.19–2.23 Å; Re–Re contacts of 2.29 Å.

The lowest states of the two searches for Cs5Re2S5F3, in the potential:
group  atoms  Å³/atom  meV/atom
P1        30    29.06       0.0
P1        30    28.58       0.2
P-1       30    28.02       1.7
P1        30    28.90       9.4
P1        30    29.62      10.1
P1        60    28.70      11.8
P1        30    29.28      11.8
P1        30    29.17      11.9
P1        60    29.34      11.9
P1        60    28.86      12.9
P1        60    28.79      14.2
P1        60    28.73      14.4

The lowest of them:
P1; a 8.830, b 10.345, c 10.569, α 105.4, β 99.1, γ 105.0
Cs 0.431 0.660 0.432
Cs 0.127 0.312 0.093
Cs 0.483 0.154 0.048
Cs 0.887 0.015 0.274
Cs 0.739 0.427 0.854
Cs 0.463 0.276 0.428
Cs 0.176 0.826 0.092
Cs 0.492 0.630 0.080
Cs 0.880 0.561 0.268
Cs 0.706 0.859 0.881
Re 0.180 0.335 0.682
Re 0.175 0.601 0.684
Re 0.049 0.800 0.655
Re 0.054 0.067 0.655
S 0.330 0.201 0.722
S 0.422 0.534 0.721
S 0.124 0.404 0.487
S 0.904 0.201 0.617
S 0.132 0.501 0.853
S 0.322 0.824 0.728
S 0.133 0.906 0.494
S 0.814 0.862 0.575
S 0.898 0.578 0.616
S 0.081 0.992 0.844
F 0.557 0.926 0.117
F 0.200 0.610 0.203
F 0.798 0.296 0.050
F 0.507 0.433 0.236
F 0.201 0.111 0.213
F 0.825 0.715 0.063
Cs has 5 to 7 S/F at 2.75–3.97 Å; Re has 5 S at 2.22–2.46 Å; Re–Re contacts of 2.62–2.76 Å.

The lowest states of the two searches for Cs6ReS4F2, in the potential:
group  atoms  Å³/atom  meV/atom
P63cm     26    33.34       0.0
R3        26    33.25       3.2
Cc        26    32.10       4.3
C2/c      26    31.73       4.5
P21       26    33.18       6.1
Cc        26    33.20       6.5
Cc        26    33.14       6.5
Fd-3m     26    32.59      10.8
Cm        26    31.87      11.9
Cm        13    33.17      12.0
P1        26    33.29      14.3
Cc        26    32.72      14.7

The lowest of them:
Cmc21; a 13.908, b 8.031, c 15.519, α 90.0, β 90.0, γ 90.0
Cs 8b 0.289 0.210 0.919
Cs 4a 0.000 0.079 0.919
Cs 8b 0.182 0.318 0.134
Cs 4a 0.000 0.863 0.133
Re 4a 0.000 0.500 0.821
S 4a 0.000 0.232 0.273
S 8b 0.634 0.867 0.773
S 4a 0.500 0.000 0.468
F 8b 0.833 0.000 0.529
Cs has 6 S/F at 2.95–3.89 Å; Re has 4 S at 2.27–2.29 Å.
